# Excerpts of the magnetic runs: Mn2NiHgO6 (part 1 of 3)

The nominal charges in Mn2NiHgO6 are Mn +4, Ni +2, Hg +2 and O -2.

Starting structure, polymorph F1 (state F1-1), as r²SCAN+rVV10 relaxed it
atoms  volume (Å³ an atom)
20     11.020

Our DFT code, linear response in r²SCAN+U, polymorph F1, in a first state, with U in = Mn 4.0 eV, Ni 4.0 eV, cell repeated 2×2×1
Crystal: 80 atoms, lattice volume = 881.564 Å³
Mn (atom 12 and its equivalents): n₀ = 4.9243, χ₀ = -0.2980 eV⁻¹, χ = -0.1095 eV⁻¹, U = 5.779 eV
Mn (atom 13 and its equivalents): n₀ = 4.9279, χ₀ = -0.3002 eV⁻¹, χ = -0.1103 eV⁻¹, U = 5.731 eV
Ni (atom 16 and its equivalents): n₀ = 8.1859, χ₀ = -0.0647 eV⁻¹, χ = -0.0483 eV⁻¹, U = 5.212 eV
Ni (atom 17 and its equivalents): n₀ = 8.2537, χ₀ = -0.0744 eV⁻¹, χ = -0.0537 eV⁻¹, U = 5.176 eV

Our DFT code, linear response in r²SCAN+U, polymorph F1, in the lowest state of the search below, with U in = Mn 5.75 eV, Ni 5.19 eV, cell repeated 2×2×1
Crystal: 80 atoms, lattice volume = 881.564 Å³
Mn (atom 12 and its equivalents): n₀ = 4.9005, χ₀ = -0.2646 eV⁻¹, χ = -0.1032 eV⁻¹, U = 5.910 eV
Mn (atom 13 and its equivalents): n₀ = 4.9021, χ₀ = -0.2671 eV⁻¹, χ = -0.1042 eV⁻¹, U = 5.854 eV
Ni (atom 16 and its equivalents): n₀ = 8.1661, χ₀ = -0.0557 eV⁻¹, χ = -0.0432 eV⁻¹, U = 5.185 eV
Ni (atom 17 and its equivalents): n₀ = 8.2319, χ₀ = -0.0640 eV⁻¹, χ = -0.0483 eV⁻¹, U = 5.077 eV

U by element, polymorph F1. The U used comes from the state before the last search, as the mean over that element's sites, and the last column is how far it moves when recalculated in that search's lowest state
element  U used (eV)  from             change (eV)
Mn       5.75         linear response  0.13
Ni       5.19         linear response  -0.06

Occupation-matrix control in r²SCAN+U, polymorph F1, Mn with 3 electrons: 12 of 12 starts converged, and the lowest 10 end within 1 meV an ion of each other
above lowest (eV an ion)  gap (eV)  moments (μB)
0.0000                    1.09      O |m| 0.09 to 0.17 Mn |m| 2.95 to 3.00 Ni +1.72,+1.71

Occupation-matrix control in r²SCAN+U, polymorph F1, Ni with 8 electrons: 12 of 12 starts converged (the shell has 10 high-spin fillings), and the lowest 10 are listed
start                               above lowest (eV an ion)  gap (eV)  moments (μB)
↑ z2 xz yz x2-y2 xy, ↓ xz x2-y2 xy  0.0000                    1.09      O |m| 0.09 to 0.17 Mn |m| 2.95 to 3.00 Ni +1.72,+1.71
↑ z2 xz yz x2-y2 xy, ↓ z2 xz yz     0.0000                    1.09      O |m| 0.09 to 0.17 Mn |m| 2.95 to 3.00 Ni +1.72,+1.71
↑ z2 xz yz x2-y2 xy, ↓ z2 yz x2-y2  0.0000                    1.09      O |m| 0.09 to 0.17 Mn |m| 2.95 to 3.00 Ni +1.72,+1.71
↑ z2 xz yz x2-y2 xy, ↓ xz yz xy     0.0001                    1.09      O |m| 0.09 to 0.17 Mn |m| 2.95 to 3.00 Ni +1.72,+1.71
↑ xz yz x2-y2 xy, ↓ xz yz x2-y2 xy  0.5105                    1.27      O |m| 0.14 to 0.20 Mn |m| 2.94 to 2.98 Ni -0.05,-1.70
↑ z2 xz yz xy, ↓ z2 xz yz xy        0.5186                    1.11      O |m| 0.14 to 0.19 Mn |m| 2.93 to 2.98 Ni -0.00,-1.70
↑ z2 xz yz x2-y2 xy, ↓ xz yz x2-y2  0.9024                    0.94      O |m| 0.09 to 0.18 Mn |m| 2.94 to 2.99 Ni +1.73,+1.75
↑ z2 xz yz x2-y2 xy, ↓ z2 xz xy     0.9718                    1.00      O |m| 0.11 to 0.18 Mn |m| 2.95 to 2.99 Ni +1.75,+1.74
↑ z2 xz yz x2-y2 xy, ↓ yz x2-y2 xy  1.0412                    0.71      O |m| 0.10 to 0.17 Mn |m| 2.94 to 2.99 Ni +1.75,+1.75
↑ z2 xz yz x2-y2 xy, ↓ z2 yz xy     1.0412                    0.72      O |m| 0.10 to 0.17 Mn |m| 2.94 to 2.99 Ni +1.75,+1.75

U-ramping in r²SCAN+U, polymorph F1
share of U  E (eV)        gap (eV)
0           -61784.03683  1.218
0.1         -61782.31237  1.244
0.2         -61780.6221   1.264
0.4         -61777.34196  1.279
0.6         -61774.19712  1.255
0.8         -61771.19557  1.191
1           -61768.35077  1.096

The routes to the ground state at that U, polymorph F1. Each is named for its start, which the run is free to leave. The fillings tried have the nominal charge's count of electrons, or one within an electron of it. Where none of them beat the state that the search began with, an element's lowest filling is that state's
route                          E (eV)        gap (eV)  moments (μB)
lowest of all                  -61768.35078  1.095     O |m| 0.09 to 0.17 Mn +3.00,+2.95,+2.95,+3.00 Ni +1.72,+1.71
each element's lowest filling  -61768.35077  1.095     O |m| 0.09 to 0.17 Mn +3.00,+2.95,+2.95,+3.00 Ni +1.72,+1.71
Our code's search              -61768.35078  1.094     O |m| 0.09 to 0.17 Mn +3.00,+2.95,+2.95,+3.00 Ni +1.72,+1.71
U-ramping                      -61768.35077  1.096     O |m| 0.09 to 0.17 Mn +3.00,+2.94,+2.94,+3.00 Ni +1.72,+1.71

The state that goes on, after relaxation of the cell and atoms in r²SCAN+U+D4, polymorph F1
state      atoms  volume (Å³ an atom)  space group  E (eV)        gap (eV)  moments (μB)
filling 1  20     11.515               P-1          -61770.60774  0.687     O |m| 0.16 to 0.27 Mn +3.23,+3.17,+3.17,+3.23 Ni +1.72,+1.72

The primitive cell to which the supercells and wavevectors below refer, and its spins, polymorph F1
a =   5.0785   0.0159   0.0146  (Å; length 5.079)
b =   1.7244   5.6443  -0.0258  (Å; length 5.902)
c =   1.4154   1.8087   8.0365  (Å; length 8.358)
element  fractional position   moment (μB)
Mn       0.5048 0.1794 0.3419  +3.23
Mn       0.9895 0.3573 0.1709  +3.17
Mn       0.0115 0.6436 0.8284  +3.17
Mn       0.4961 0.8215 0.6575  +3.23
Ni       0.0004 0.5005 0.4997  +1.72
Ni       0.0004 0.0005 0.4997  +1.72

Collinear spin orders in r²SCAN+U, polymorph F1: the lowest 14 of 51, each against parallel spins in its own supercell (rows of the matrix on the primitive cell)
supercell    spins         above parallel (meV a primitive cell)  gap (eV)
100/010/001  uuuuud        -15.224                                0.71
101/011/002  uuuuuuuuuuud  -8.313                                 0.72
101/010/002  uuuuuuuuuuud  -7.945                                 0.61
100/011/002  uuuuuuuuuuud  -7.815                                 0.76
100/011/002  uudduudduudd  113.767                                1.14
100/010/002  uuuuuudddddd  116.967                                0.62
200/010/001  uudduudduudd  139.179                                1.05
100/011/002  uudduddduudu  140.996                                1.00
200/010/001  uudduddduudu  159.979                                1.03
200/010/001  ududuudududd  170.963                                0.83
100/010/001  udduud        181.172                                0.81
101/010/002  uudduudduudd  192.308                                1.01
101/010/002  udududdududu  201.181                                1.01
100/011/002  uuduududuudu  213.913                                0.73

The order that is called the lowest from here on, polymorph F1
uuuuud in 100/010/001

Heisenberg fit, E = −Σ J s·s′ over pairs of unit spins within 7.0 Å, polymorph F1: 51 orders, rms energy 282.300 meV, rms miss of an order that is left out 23.633 meV
pair   distance (Å)  pairs a cell  J (meV)         error (meV)
Mn–Mn  2.94–2.98     6             19.069          0.824
Mn–Mn  5.05–5.24     15            2.341           0.375
Mn–Mn  5.33–5.33     2             0.972           1.232
Mn–Mn  5.63–5.77     5             1.100           0.896
Mn–Mn  5.90–6.05     9             0.598           0.551
Mn–Mn  6.17–6.17     1             not determined
Mn–Mn  6.40–6.59     8             -0.175          0.451
Mn–Mn  6.64–6.69     4             not determined
Mn–Mn  6.93–6.93     1             not determined
Mn–Ni  2.84–3.02     8             -1.806          0.786
Mn–Ni  3.09–3.09     2             3.415           1.585
Mn–Ni  4.08–4.11     4             27.139          0.898
Mn–Ni  5.10–5.23     10            0.387           0.760
Mn–Ni  5.45–5.45     2             0.883           1.226
Mn–Ni  5.82–5.98     6             1.621           0.590
Mn–Ni  6.03–6.04     2             not determined
Mn–Ni  6.46–6.58     10            -0.246          0.446
Mn–Ni  6.98–6.98     2             not determined
Ni–Ni  2.95–2.95     2             -0.757          1.549
Ni–Ni  5.06–5.08     4             -0.551          1.065
Ni–Ni  5.90–5.90     2             not determined
Ni–Ni  6.55–6.58     4             not determined

Our DFT code, HSE06, polymorph F1, the lowest order, run in supercell 101/011/002
Crystal: 40 atoms, lattice volume = 460.611 Å³
Magnetization: 24.0000 μB (220.0000 up, 196.0000 down)
Absolute magnetization: 35.3244 μB (∫|ρ↑−ρ↓|, with the PAW one-centre terms)
E sigma→0 (E₀):  -123406.558258 eV

Our DFT code, HSE06, polymorph F1, a rival (uuuuuuuuuuud in 101/011/002), run in supercell 101/011/002
Crystal: 40 atoms, lattice volume = 460.611 Å³
Magnetization: 28.0000 μB (222.0000 up, 194.0000 down)
Absolute magnetization: 35.3563 μB (∫|ρ↑−ρ↓|, with the PAW one-centre terms)
E sigma→0 (E₀):  -123406.523171 eV

That rival above the lowest order, polymorph F1. It is the closest among the orders that fit one supercell with the lowest, kept their moments before the hybrid and differ from it in the fitted pairs' alignments. The hybrid's difference is rounded to a hundredth of a meV
functional  meV a primitive cell
r²SCAN+U    6.910
HSE06       17.540

Classical Monte Carlo on the fitted couplings, without anisotropy, polymorph F1. Those that aren't determined keep the damped fit's own values. The order parameter m is the root of the spins' share in their strongest wavevector, and the other columns are the largest cell's. χ is from the net moment's mean square with nothing subtracted, so in a cell with a net moment it grows with the cell
T (K)  m, 576 spins  m, 1152 spins  m, 3600 spins  C (k_B a spin)  χ (μB/T a spin)  net moment / saturation  wavevector
93     0.812         0.809          0.805          0.86            38               0.774                    0 0 0
124    0.773         0.770          0.765          0.77            26               0.738                    0 0 0
153    0.732         0.729          0.722          1.25            18.8             0.698                    0 0 0
203    0.654         0.646          0.636          1.14            11               0.615                    0 0 0
269    0.493         0.486          0.461          1.63            4.33             0.444                    0 0 0
332    0.255         0.193          0.127          0.76            0.143            0.082                    0 0 0.167
441    0.195         0.146          0.088          0.28            0.0183           0.034                    0.1 0 0.833
586    0.186         0.136          0.081          0.16            0.00764          0.025                    0.1 0 0.167
724    0.183         0.134          0.079          0.09            0.00556          0.024                    0 0.1 0.667

Peaks in that Monte Carlo, polymorph F1
spins  peak of m's variance (K)  maximum of smoothed C (K)  its height (k_B a spin)
576    305.38                    289                        1.50
1152   303.84                    289                        1.58
3600   307.13                    289                        1.73
peak of m's variance for 8 sets of couplings drawn from the fit's errors, each cooled through half as many temperatures, 576 spins (K): 307.8, 299.32, 301.84, 317.78, 284.37, 305.82, 294.0, 316.56
their standard deviation (K): 11.18
m at the lowest temperature (2 K), from the smallest cell to the largest: 0.974, 0.974, 0.975
the largest cell's strongest wavevector at the 55 temperatures below the peak: 0 0 0 at 55
its highest m there: 0.975

The lowest order after its own relaxation in r²SCAN+U+D4, polymorph F1
state         atoms  volume (Å³ an atom)  space group  E (eV)       gap (eV)  moments (μB)
lowest order  20     11.514               P-1          -61770.6256  0.836     O |m| 0.20 to 0.26 Mn +3.23,+3.15,+3.15,+3.23 Ni +1.72,-1.72



Our DFT code, the lowest of the runs with spin–orbit coupling, polymorph F1. Fully relativistic potentials give this energy a zero of its own.
  R²SCAN+U gives a shell that isn't half full too little orbital moment, in an f shell by several times, so its orbital and total
  moments here are unreliable
Magnetization: |M| = 11.9994 μB,  M = (+2.7347, +11.2055, -3.3083) μB
E sigma→0 (E₀):  -61711.082530 eV
--- Hubbard shell moments (per corrected site; Tr N in electrons; μ in μ_B) ---
  shell 0 (Mn): Tr N=4.8989  μ_S=(+0.8438, +3.4571, -1.0200)  μ_L=(-0.0035, -0.0131, +0.0033)  μ=(+0.8403, +3.4440, -1.0166)
  shell 1 (Mn): Tr N=4.8990  μ_S=(+0.8228, +3.3750, -0.9957)  μ_L=(-0.0024, -0.0145, +0.0048)  μ=(+0.8203, +3.3606, -0.9909)
  shell 2 (Mn): Tr N=4.8990  μ_S=(+0.8228, +3.3751, -0.9957)  μ_L=(-0.0024, -0.0145, +0.0048)  μ=(+0.8204, +3.3606, -0.9909)
  shell 3 (Mn): Tr N=4.8989  μ_S=(+0.8438, +3.4571, -1.0200)  μ_L=(-0.0035, -0.0131, +0.0033)  μ=(+0.8403, +3.4440, -1.0166)
  shell 4 (Ni): Tr N=8.1580  μ_S=(+0.4007, +1.6428, -0.4844)  μ_L=(+0.0215, +0.0828, -0.0276)  μ=(+0.4222, +1.7256, -0.5120)
  (the other shells' lines are left out)



Our DFT code, high-frequency dielectric tensor by linear response in HSE06, polymorph F1, and the hybrid's share of exact exchange
  6.899    0.051    0.076
  0.051    5.520   -0.756
  0.076   -0.756    6.676
3 / trace = 3 / 19.096 = 0.157
Our DFT code warned that the k-mesh looks too coarse for this response.

On the structure relaxed in r2SCAN+EpsX+D4, polymorph F1 (20 atoms, P-1, 10.955 Å³ an atom). The gaps are between the points of a coarse k-mesh, and so are upper limits
method and order                E (eV)        gap (eV)  net moment (μB)  moments (μB)
r2SCAN+EpsX+D4, lowest order    -61772.12683  2.761     12.0             Mn +2.62,+2.55,+2.55,+2.62 Ni +1.72,-1.66
r2SCAN+EpsX+D4, parallel spins  -61772.09396  2.74      16.0             Mn +2.61,+2.56,+2.56,+2.61 Ni +1.71,+1.70
HSE06+D4, lowest order          -61708.07614  2.574     12.0             Mn +2.62,+2.56,+2.56,+2.62 Ni +1.71,-1.65

The lowest order's own cell after that relaxation, and its moments over 0.3 μB, polymorph F1
a =   4.9433  -0.0089   0.0042  (Å; length 4.943)
b =   1.6508   5.6689   0.0051  (Å; length 5.904)
c =   1.3529   1.8603   7.8167  (Å; length 8.148)
element  fractional position   moment (μB)
Mn       0.5036 0.1801 0.3418  +2.62
Mn       0.9882 0.3554 0.1689  +2.55
Mn       0.0128 0.6455 0.8305  +2.55
Mn       0.4974 0.8208 0.6575  +2.62
Ni       0.0005 0.5004 0.4997  +1.72
Ni       0.0005 0.0004 0.4997  -1.66

Starting structure, polymorph S1, as r²SCAN+rVV10 relaxed it
atoms  volume (Å³ an atom)
20     10.506

Our DFT code, linear response in r²SCAN+U, polymorph S1, in a first state, with U in = Mn 4.0 eV, Ni 4.0 eV, cell repeated 2×2×1
Crystal: 80 atoms, lattice volume = 840.504 Å³
Mn (atom 12 and its equivalents): n₀ = 4.9061, χ₀ = -0.2974 eV⁻¹, χ = -0.1084 eV⁻¹, U = 5.857 eV
Mn (atom 13 and its equivalents): n₀ = 4.9390, χ₀ = -0.2986 eV⁻¹, χ = -0.1097 eV⁻¹, U = 5.762 eV
Ni (atom 16 and its equivalents): n₀ = 8.1958, χ₀ = -0.0726 eV⁻¹, χ = -0.0515 eV⁻¹, U = 5.628 eV

Our DFT code, linear response in r²SCAN+U, polymorph S1, in the lowest state of the search below, with U in = Mn 5.81 eV, Ni 5.63 eV, cell repeated 2×2×1
Crystal: 80 atoms, lattice volume = 840.504 Å³
Mn (atom 12 and its equivalents): n₀ = 4.8840, χ₀ = -0.2595 eV⁻¹, χ = -0.1016 eV⁻¹, U = 5.983 eV
Mn (atom 13 and its equivalents): n₀ = 4.9129, χ₀ = -0.2651 eV⁻¹, χ = -0.1035 eV⁻¹, U = 5.886 eV
Mn (atom 14 and its equivalents): n₀ = 4.9129, χ₀ = -0.2651 eV⁻¹, χ = -0.1035 eV⁻¹, U = 5.886 eV
Mn (atom 15 and its equivalents): n₀ = 4.8840, χ₀ = -0.2595 eV⁻¹, χ = -0.1016 eV⁻¹, U = 5.983 eV
Ni (atom 16 and its equivalents): n₀ = 8.1709, χ₀ = -0.0581 eV⁻¹, χ = -0.0440 eV⁻¹, U = 5.523 eV
Ni (atom 17 and its equivalents): n₀ = 8.1709, χ₀ = -0.0581 eV⁻¹, χ = -0.0440 eV⁻¹, U = 5.523 eV

U by element, polymorph S1. The U used comes from the state before the last search, as the mean over that element's sites, and the last column is how far it moves when recalculated in that search's lowest state
element  U used (eV)  from             change (eV)
Mn       5.81         linear response  0.12
Ni       5.63         linear response  -0.11

Occupation-matrix control in r²SCAN+U, polymorph S1, Mn with 3 electrons: 12 of 12 starts converged, and the lowest 11 end within 1 meV an ion of each other
above lowest (eV an ion)  gap (eV)  moments (μB)
0.0000                    1.44      O |m| 0.11 to 0.17 Mn |m| 2.96 to 3.10 Ni +1.71,+1.71

Occupation-matrix control in r²SCAN+U, polymorph S1, Ni with 8 electrons: 12 of 12 starts converged (the shell has 10 high-spin fillings), and the lowest 10 are listed
start                               above lowest (eV an ion)  gap (eV)  moments (μB)
↑ z2 xz yz x2-y2 xy, ↓ xz yz xy     0.0000                    1.44      O |m| 0.11 to 0.17 Mn |m| 2.97 to 3.10 Ni +1.71,+1.71
↑ z2 xz yz x2-y2 xy, ↓ z2 xz xy     0.8870                    1.28      O |m| 0.12 to 0.17 Mn |m| 2.96 to 3.09 Ni +1.74,+1.74
↑ z2 xz yz x2-y2 xy, ↓ xz x2-y2 xy  0.8870                    1.27      O |m| 0.12 to 0.17 Mn |m| 2.96 to 3.09 Ni +1.74,+1.74
↑ z2 xz yz x2-y2 xy, ↓ xz yz x2-y2  0.8870                    1.27      O |m| 0.12 to 0.17 Mn |m| 2.96 to 3.09 Ni +1.74,+1.74
↑ z2 xz yz x2-y2 xy, ↓ z2 yz xy     0.8871                    1.28      O |m| 0.12 to 0.17 Mn |m| 2.96 to 3.09 Ni +1.74,+1.74
↑ z2 xz yz x2-y2 xy, ↓ yz x2-y2 xy  0.8871                    1.28      O |m| 0.12 to 0.17 Mn |m| 2.96 to 3.09 Ni +1.74,+1.74
↑ z2 xz yz xy, ↓ z2 xz yz xy        0.9824                    1.18      O |m| 0.14 to 0.19 Mn |m| 2.96 to 3.07 Ni -0.01,-0.01
↑ xz yz x2-y2 xy, ↓ xz yz x2-y2 xy  0.9824                    1.19      O |m| 0.14 to 0.18 Mn |m| 2.96 to 3.07 Ni -0.01,-0.01
↑ z2 xz yz x2-y2 xy, ↓ z2 xz x2-y2  2.4161                    1.25      O |m| 0.13 to 0.17 Mn |m| 2.96 to 3.08 Ni +1.77,+1.77
↑ z2 xz yz x2-y2 xy, ↓ z2 yz x2-y2  2.4161                    1.24      O |m| 0.13 to 0.17 Mn |m| 2.96 to 3.08 Ni +1.77,+1.77

U-ramping in r²SCAN+U, polymorph S1
share of U  E (eV)        gap (eV)
0           -61783.9419   1.325
0.1         -61782.18266  1.503
0.2         -61780.46269  1.587
0.4         -61777.13635  1.62
0.6         -61773.96053  1.604
0.8         -61770.94113  1.546
1           -61768.08965  1.437

The routes to the ground state at that U, polymorph S1. Each is named for its start, which the run is free to leave. The fillings tried have the nominal charge's count of electrons, or one within an electron of it. Where none of them beat the state that the search began with, an element's lowest filling is that state's
route                          E (eV)        gap (eV)  moments (μB)
lowest of all                  -61768.08965  1.437     O |m| 0.11 to 0.17 Mn +3.10,+2.97,+2.97,+3.10 Ni +1.71,+1.71
each element's lowest filling  -61768.08965  1.437     O |m| 0.11 to 0.17 Mn +3.10,+2.97,+2.97,+3.10 Ni +1.71,+1.71
Our code's search              -61768.08965  1.437     O |m| 0.11 to 0.17 Mn +3.10,+2.97,+2.97,+3.10 Ni +1.71,+1.71
U-ramping                      -61768.08965  1.437     O |m| 0.11 to 0.17 Mn +3.10,+2.96,+2.96,+3.10 Ni +1.71,+1.71

Unlike fillings after relaxation of the cell and atoms in r²SCAN+U+D4, polymorph S1. The spin orders are calculated on filling 1
state      atoms  volume (Å³ an atom)  space group  E (eV)        gap (eV)  moments (μB)
filling 1  20     10.966               R-3          -61770.49093  1.019     O |m| 0.18 to 0.25 Mn +3.36,+3.17,+3.17,+3.36 Ni +1.72,+1.72
filling 2  20     10.929               P-1          -61768.49895  0.762     O |m| 0.20 to 0.26 Mn +3.33,+3.16,+3.16,+3.33 Ni -0.03,-0.03

The same in HSE06+D4, polymorph S1
state      E (eV)        gap (eV)  moments (μB)
filling 1  -61707.11155  2.383     Mn +2.88,+2.73,+2.74,+2.88 Ni +1.70,+1.70
filling 2  -61705.78091  2.098     O |m| 0.02 to 0.11 Mn +2.85,+2.72,+2.72,+2.84 Ni -0.01,-0.00

The primitive cell to which the supercells and wavevectors below refer, and its spins, polymorph S1
a =  -2.5662   4.4451   0.0008  (Å; length 5.133)
b =   2.5664   4.4453   0.0006  (Å; length 5.133)
c =  -2.5661  -1.4834  -9.6130  (Å; length 10.060)
element  fractional position   moment (μB)
Mn       0.4258 0.1487 0.7219  +3.36
Mn       0.0844 0.8315 0.7461  +3.17
Mn       0.9148 0.1704 0.2544  +3.17
Mn       0.5734 0.8532 0.2786  +3.36
Ni       0.8225 0.3552 0.5316  +1.72
Ni       0.1767 0.6468 0.4689  +1.72

Collinear spin orders in r²SCAN+U, polymorph S1: the lowest 14 of 45, each against parallel spins in its own supercell (rows of the matrix on the primitive cell)
supercell    spins         above parallel (meV a primitive cell)  gap (eV)
100/010/002  uuuuuudddddd  39.700                                 1.13
100/010/002  uudddudduuud  62.422                                 1.25
100/010/001  uudddu        99.553                                 1.42
100/010/002  uuuuudddddud  116.289                                1.15
100/011/002  uudduduudddu  144.782                                1.33
100/010/001  uudduu        148.300                                1.20
100/010/002  uudduddduudu  152.625                                1.20
100/010/001  uuuudd        159.953                                1.04
100/010/001  uuddud        191.706                                1.25
100/010/002  uuuudddddduu  197.084                                1.20
100/010/001  uuuddu        200.350                                1.27
100/010/002  uuudduddduud  206.408                                1.27
100/011/002  udduddduuduu  224.244                                1.22
100/011/002  udududdududu  240.390                                1.21

The order that is called the lowest from here on, polymorph S1
uuuuuu in 100/010/001

Heisenberg fit, E = −Σ J s·s′ over pairs of unit spins within 7.0 Å, polymorph S1: 45 orders, rms energy 291.430 meV, rms miss of an order that is left out 9.359 meV
pair   distance (Å)  pairs a cell  J (meV)  error (meV)
Mn–Mn  2.97–2.97     6             23.147   0.190
Mn–Mn  4.26–4.26     1             0.544    1.018
Mn–Mn  4.89–4.89     1             6.198    0.832
Mn–Mn  5.13–5.13     12            2.272    0.149
Mn–Mn  5.38–5.38     6             1.181    0.162
Mn–Mn  5.58–5.58     3             1.331    0.328
Mn–Mn  5.91–5.93     12            0.941    0.128
Mn–Mn  6.12–6.12     3             1.343    0.310
Mn–Mn  6.67–6.67     6             0.465    0.196
Mn–Ni  2.66–2.66     2             -2.181   0.552
Mn–Ni  3.48–3.48     6             1.218    0.219
Mn–Ni  3.61–3.61     6             0.841    0.217
Mn–Ni  3.83–3.83     6             10.967   0.221
Mn–Ni  5.78–5.78     12            0.135    0.109
Mn–Ni  6.20–6.20     6             0.951    0.185
Mn–Ni  6.27–6.28     6             -0.049   0.181
Mn–Ni  6.41–6.41     6             0.039    0.183
Ni–Ni  3.02–3.02     3             -0.462   0.415
Ni–Ni  5.13–5.13     6             0.309    0.277
Ni–Ni  5.96–5.96     3             0.631    0.331

Our DFT code, HSE06, polymorph S1, the lowest order, run in supercell 100/010/002
Crystal: 40 atoms, lattice volume = 438.640 Å³
Magnetization: 32.0000 μB (224.0000 up, 192.0000 down)
Absolute magnetization: 35.7973 μB (∫|ρ↑−ρ↓|, with the PAW one-centre terms)
E sigma→0 (E₀):  -123405.496147 eV

Our DFT code, HSE06, polymorph S1, a rival (uuuuuudddddd in 100/010/002), run in supercell 100/010/002
Crystal: 40 atoms, lattice volume = 438.640 Å³
Magnetization: 0.0000 μB (208.0000 up, 208.0000 down)
Absolute magnetization: 35.7311 μB (∫|ρ↑−ρ↓|, with the PAW one-centre terms)
E sigma→0 (E₀):  -123405.484185 eV

That rival above the lowest order, polymorph S1. It is the closest among the orders that fit one supercell with the lowest, kept their moments before the hybrid and differ from it in the fitted pairs' alignments. The hybrid's difference is rounded to a hundredth of a meV
functional  meV a primitive cell
r²SCAN+U    39.700
HSE06       5.980

Classical Monte Carlo on the fitted couplings, without anisotropy, polymorph S1. The order parameter m is the root of the spins' share in their strongest wavevector, and the other columns are the largest cell's. χ is from the net moment's mean square with nothing subtracted, so in a cell with a net moment it grows with the cell
T (K)  m, 432 spins  m, 1536 spins  m, 5184 spins  C (k_B a spin)  χ (μB/T a spin)  net moment / saturation  wavevector
96.5   0.861         0.855          0.851          1.04            68.1             0.865                    0 0 0
128    0.810         0.801          0.797          1.13            45.4             0.814                    0 0 0
158    0.756         0.747          0.741          1.32            32               0.760                    0 0 0
210    0.663         0.645          0.634          1.30            17.9             0.654                    0 0 0
279    0.485         0.456          0.436          1.75            6.4              0.451                    0 0 0
345    0.263         0.165          0.101          0.58            0.104            0.059                    0 0 0.167
458    0.220         0.129          0.075          0.23            0.0158           0.027                    0 0 0.167
600    0.212         0.120          0.069          0.12            0.00806          0.022                    0 0 0.167

Peaks in that Monte Carlo, polymorph S1
spins  peak of m's variance (K)  maximum of smoothed C (K)  its height (k_B a spin)
432    305.23                    279                        1.70
1536   309.38                    299                        1.62
5184   305.56                    279                        1.79
peak of m's variance for 8 sets of couplings drawn from the fit's errors, each cooled through half as many temperatures, 432 spins (K): 300.4, 306.01, 300.82, 303.37, 298.81, 300.48, 299.41, 299.98
their standard deviation (K): 2.38
m at the lowest temperature (2 K), from the smallest cell to the largest: 0.997, 0.997, 0.997
the largest cell's strongest wavevector at the 56 temperatures below the peak: 0 0 0 at 56
its highest m there: 0.997

The lowest order after its own relaxation in r²SCAN+U+D4, polymorph S1
state         atoms  volume (Å³ an atom)  space group  E (eV)       gap (eV)  moments (μB)
lowest order  20     10.966               R-3          -61770.4909  1.016     O |m| 0.18 to 0.25 Mn +3.36,+3.17,+3.17,+3.36 Ni +1.72,+1.72


Our DFT code, the lowest of the runs with spin–orbit coupling, polymorph S1. Fully relativistic potentials give this energy a zero of its own.
  R²SCAN+U gives a shell that isn't half full too little orbital moment, in an f shell by several times, so its orbital and total
  moments here are unreliable
Magnetization: |M| = 15.9948 μB,  M = (-0.1487, +0.1344, +15.9936) μB
E sigma→0 (E₀):  -61710.818354 eV
--- Hubbard shell moments (per corrected site; Tr N in electrons; μ in μ_B) ---
  shell 0 (Mn): Tr N=4.8943  μ_S=(-0.0355, +0.0320, +3.8132)  μ_L=(+0.0001, -0.0001, -0.0134)  μ=(-0.0354, +0.0319, +3.7998)
  shell 1 (Mn): Tr N=4.9092  μ_S=(-0.0338, +0.0305, +3.6295)  μ_L=(+0.0001, -0.0001, -0.0158)  μ=(-0.0336, +0.0304, +3.6138)
  shell 2 (Mn): Tr N=4.9093  μ_S=(-0.0338, +0.0305, +3.6303)  μ_L=(+0.0001, -0.0001, -0.0158)  μ=(-0.0336, +0.0304, +3.6145)
  shell 3 (Mn): Tr N=4.8942  μ_S=(-0.0355, +0.0320, +3.8127)  μ_L=(+0.0001, -0.0001, -0.0134)  μ=(-0.0353, +0.0319, +3.7992)
  shell 4 (Ni): Tr N=8.1583  μ_S=(-0.0164, +0.0148, +1.7609)  μ_L=(-0.0008, +0.0007, +0.0902)  μ=(-0.0172, +0.0155, +1.8511)
  (the other shells' lines are left out)



Peaks in that Monte Carlo, polymorph S1
spins  peak of m's variance (K)  maximum of smoothed C (K)  its height (k_B a spin)
432    309.66                    300                        1.72
1536   307.2                     298                        1.69
5184   306.41                    298                        1.68
peak of m's variance for 8 sets of couplings drawn from the fit's errors, each cooled through half as many temperatures, 432 spins (K): 303.55, 307.37, 308.85, 312.19, 309.37, 311.59, 302.91, 306.54
their standard deviation (K): 3.4
m at the lowest temperature (2 K), from the smallest cell to the largest: 0.997, 0.997, 0.997
the largest cell's strongest wavevector at the 43 temperatures below the peak: 0 0 0 at 43
its highest m there: 0.997

Our DFT code, high-frequency dielectric tensor by linear response in HSE06, polymorph S1, and the hybrid's share of exact exchange
  7.507   -0.015   -0.012
 -0.015    7.529   -0.004
 -0.012   -0.004    6.548
3 / trace = 3 / 21.584 = 0.139
Our DFT code warned that the k-mesh looks too coarse for this response.



Starting structure, polymorph S4, as r²SCAN+rVV10 relaxed it
atoms  volume (Å³ an atom)
30     11.313

Our DFT code, linear response in r²SCAN+U, polymorph S4, in a first state, with U in = Mn 4.0 eV, Ni 4.0 eV, cell repeated 2×1×1
Crystal: 60 atoms, lattice volume = 678.779 Å³
Mn (atom 18 and its equivalents): n₀ = 4.9281, χ₀ = -0.2984 eV⁻¹, χ = -0.1099 eV⁻¹, U = 5.744 eV
Mn (atom 19 and its equivalents): n₀ = 4.9258, χ₀ = -0.3020 eV⁻¹, χ = -0.1107 eV⁻¹, U = 5.719 eV
Mn (atom 20 and its equivalents): n₀ = 4.9361, χ₀ = -0.2941 eV⁻¹, χ = -0.1091 eV⁻¹, U = 5.767 eV
Ni (atom 24 and its equivalents): n₀ = 8.1870, χ₀ = -0.0672 eV⁻¹, χ = -0.0493 eV⁻¹, U = 5.359 eV
Ni (atom 25 and its equivalents): n₀ = 8.2566, χ₀ = -0.0744 eV⁻¹, χ = -0.0538 eV⁻¹, U = 5.137 eV

Our DFT code, linear response in r²SCAN+U, polymorph S4, in the lowest state of the search below, with U in = Mn 5.74 eV, Ni 5.21 eV, cell repeated 2×1×1
Crystal: 60 atoms, lattice volume = 678.779 Å³
Mn (atom 18 and its equivalents): n₀ = 4.9031, χ₀ = -0.2666 eV⁻¹, χ = -0.1039 eV⁻¹, U = 5.870 eV
Mn (atom 19 and its equivalents): n₀ = 4.8996, χ₀ = -0.2685 eV⁻¹, χ = -0.1045 eV⁻¹, U = 5.841 eV
Mn (atom 20 and its equivalents): n₀ = 4.9123, χ₀ = -0.2622 eV⁻¹, χ = -0.1030 eV⁻¹, U = 5.890 eV
Ni (atom 24 and its equivalents): n₀ = 8.1671, χ₀ = -0.0579 eV⁻¹, χ = -0.0442 eV⁻¹, U = 5.336 eV
Ni (atom 25 and its equivalents): n₀ = 8.2342, χ₀ = -0.0640 eV⁻¹, χ = -0.0484 eV⁻¹, U = 5.040 eV

U by element, polymorph S4. The U used comes from the state before the last search, as the mean over that element's sites, and the last column is how far it moves when recalculated in that search's lowest state
element  U used (eV)  from             change (eV)
Mn       5.74         linear response  0.13
Ni       5.21         linear response  -0.07

Occupation-matrix control in r²SCAN+U, polymorph S4, Mn with 3 electrons: 12 of 12 starts converged, and the lowest 10 end within 1 meV an ion of each other
above lowest (eV an ion)  gap (eV)  moments (μB)
0.0000                    1.12      O |m| 0.05 to 0.19 Mn |m| 2.92 to 3.00 Ni |m| 1.71 to 1.72

Occupation-matrix control in r²SCAN+U, polymorph S4, Ni with 8 electrons: 12 of 12 starts converged (the shell has 10 high-spin fillings), and the lowest 10 are listed
start                               above lowest (eV an ion)  gap (eV)  moments (μB)
↑ z2 xz yz x2-y2 xy, ↓ z2 xz yz     0.0000                    1.12      O |m| 0.05 to 0.19 Mn |m| 2.92 to 3.00 Ni |m| 1.71 to 1.72
↑ z2 xz yz x2-y2 xy, ↓ z2 xz x2-y2  0.0000                    1.12      O |m| 0.05 to 0.19 Mn |m| 2.92 to 3.00 Ni |m| 1.71 to 1.72
↑ z2 xz yz x2-y2 xy, ↓ z2 x2-y2 xy  0.0000                    1.12      O |m| 0.05 to 0.19 Mn |m| 2.92 to 3.00 Ni |m| 1.71 to 1.72
↑ z2 xz yz x2-y2 xy, ↓ z2 yz x2-y2  0.0000                    1.12      O |m| 0.05 to 0.19 Mn |m| 2.92 to 3.00 Ni |m| 1.71 to 1.72
↑ z2 xz yz x2-y2 xy, ↓ xz yz xy     0.0001                    1.12      O |m| 0.05 to 0.19 Mn |m| 2.92 to 3.00 Ni |m| 1.71 to 1.72
↑ xz yz x2-y2 xy, ↓ xz yz x2-y2 xy  0.9530                    1.03      O |m| 0.04 to 0.20 Mn |m| 2.92 to 2.98 Ni |m| 0.03 to 0.05
↑ z2 xz yz xy, ↓ z2 xz yz xy        0.9536                    1.01      O |m| 0.04 to 0.20 Mn |m| 2.92 to 2.98 Ni |m| 0.00 to 0.03
↑ z2 xz yz x2-y2 xy, ↓ xz yz x2-y2  1.0010                    0.97      O |m| 0.08 to 0.19 Mn |m| 2.92 to 2.99 Ni |m| 1.73 to 1.74
↑ z2 xz yz x2-y2 xy, ↓ xz x2-y2 xy  1.0224                    0.97      O |m| 0.07 to 0.19 Mn |m| 2.92 to 3.00 Ni |m| 1.74 to 1.74
↑ z2 xz yz x2-y2 xy, ↓ z2 xz xy     1.0224                    0.97      O |m| 0.07 to 0.19 Mn |m| 2.92 to 3.00 Ni |m| 1.74 to 1.74
